# A comparison of methods: KTl2Zn12Ag6Au3F36

The nominal charges in KTl2Zn12Ag6Au3F36 are K +1, Tl +1, Zn +2, Ag +1, Au +1 and F -1.

VASP's OUTCAR for polymorph F1, relaxed in r2SCAN+D3(BJ)
  FREE ENERGIE OF THE ION-ELECTRON SYSTEM (eV)
  ---------------------------------------------------
  free  energy   TOTEN  =      -727.48556596 eV
  energy  without entropy=     -727.48556596  energy(sigma->0) =     -727.48556596
 Edisp (eV)   -4.93669
  in kB      -4.62756    -4.56725    -4.30154    -0.03153     0.07817     0.05969
  external pressure =       -4.50 kB  Pullay stress =        0.00 kB
 VOLUME and BASIS-vectors are now :
 -----------------------------------------------------------------------------
  energy-cutoff  :      600.00
  volume of cell :      800.43
      direct lattice vectors                 reciprocal lattice vectors
     7.490629474 -0.003130760 -0.004727946     0.133479689 -0.058774502  0.006535701
     3.705258527  8.414626022 -0.001728537     0.000039314  0.118820015 -0.016394159
     0.149668681  1.751765789 12.696639276     0.000049710 -0.000005710  0.078761201
  length of vectors
     7.490631621  9.194284901 12.817789708     0.145993099  0.119945680  0.078761217

VASP's OUTCAR for polymorph F1, relaxed in r2SCAN+D4
  FREE ENERGIE OF THE ION-ELECTRON SYSTEM (eV)
  ---------------------------------------------------
  free  energy   TOTEN  =      -726.69847948 eV
  energy  without entropy=     -726.69847948  energy(sigma->0) =     -726.69847948
  Edisp (eV):   -4.13680
  in kB      -3.90598    -3.83094    -3.46661    -0.02189     0.10081     0.10725
  external pressure =       -3.73 kB  Pullay stress =        0.00 kB
 VOLUME and BASIS-vectors are now :
 -----------------------------------------------------------------------------
  energy-cutoff  :      600.00
  volume of cell :      802.68
      direct lattice vectors                 reciprocal lattice vectors
     7.494098248 -0.005174131 -0.003504049     0.133400863 -0.058683246  0.006508617
     3.704680632  8.421550073 -0.000567619     0.000074302  0.118709196 -0.016378942
     0.151334112  1.754208930 12.714616827     0.000036768 -0.000010873  0.078650700
  length of vectors
     7.494100854  9.200389369 12.835950765     0.145883089  0.119833837  0.078650709

VASP's OUTCAR for polymorph F1, relaxed in r2SCAN+rVV10
  FREE ENERGIE OF THE ION-ELECTRON SYSTEM (eV)
  ---------------------------------------------------
  free  energy   TOTEN  =      -702.28017340 eV
  energy  without entropy=     -702.28017340  energy(sigma->0) =     -702.28017340
  in kB      -3.64849    -3.64342    -3.62109    -0.01853    -0.05200    -0.23227
  external pressure =       -3.64 kB  Pullay stress =        0.00 kB
 VOLUME and BASIS-vectors are now :
 -----------------------------------------------------------------------------
  energy-cutoff  :      600.00
  volume of cell :      795.79
      direct lattice vectors                 reciprocal lattice vectors
     7.482444032  0.039130323 -0.006182461     0.133955831 -0.058202442  0.006393396
     3.660763093  8.424556912 -0.007941967    -0.000635765  0.118961301 -0.016511124
     0.159492133  1.756852935 12.651840763     0.000065060  0.000046235  0.079032642
  length of vectors
     7.482548904  9.185554347 12.774233624     0.146193585  0.120103341  0.079032682

VASP's OUTCAR for polymorph F1-3, relaxed in r2SCAN+D3(BJ)
  FREE ENERGIE OF THE ION-ELECTRON SYSTEM (eV)
  ---------------------------------------------------
  free  energy   TOTEN  =      -727.68158413 eV
  energy  without entropy=     -727.68158413  energy(sigma->0) =     -727.68158413
 Edisp (eV)   -5.07872
  in kB      -4.33188    -4.14636    -4.29470     0.07173    -0.00774     0.05121
  external pressure =       -4.26 kB  Pullay stress =        0.00 kB
 VOLUME and BASIS-vectors are now :
 -----------------------------------------------------------------------------
  energy-cutoff  :      600.00
  volume of cell :      777.22
      direct lattice vectors                 reciprocal lattice vectors
     7.427679947 -0.004162117  0.006206848     0.134647197  0.058647879  0.020593023
    -3.646896261  8.363152033  0.027350491     0.000041408  0.119490211  0.030573911
    -0.518847716 -3.198907240 12.502802999    -0.000066934 -0.000290506  0.079904960
  length of vectors
     7.427683706  9.123755384 12.915970476     0.148302103  0.123339678  0.079905516

VASP's OUTCAR for polymorph F1-3, relaxed in r2SCAN+D4
  FREE ENERGIE OF THE ION-ELECTRON SYSTEM (eV)
  ---------------------------------------------------
  free  energy   TOTEN  =      -726.86072016 eV
  energy  without entropy=     -726.86072016  energy(sigma->0) =     -726.86072016
  Edisp (eV):   -4.25476
  in kB      -2.66298    -2.58126    -2.34410    -0.03227     0.04794    -0.01745
  external pressure =       -2.53 kB  Pullay stress =        0.00 kB
 VOLUME and BASIS-vectors are now :
 -----------------------------------------------------------------------------
  energy-cutoff  :      600.00
  volume of cell :      778.10
      direct lattice vectors                 reciprocal lattice vectors
     7.434397721 -0.001759404 -0.003302682     0.134533064  0.058633429  0.020935500
    -3.647485680  8.366058915  0.008440426     0.000042020  0.119517722  0.030918338
    -0.536355592 -3.235849860 12.509208647     0.000035491 -0.000065163  0.079925774
  length of vectors
     7.434398663  9.126618476 12.932080367     0.148240748  0.123452142  0.079925808

VASP's OUTCAR for polymorph F1-3, relaxed in r2SCAN+rVV10
  FREE ENERGIE OF THE ION-ELECTRON SYSTEM (eV)
  ---------------------------------------------------
  free  energy   TOTEN  =      -702.56353827 eV
  energy  without entropy=     -702.56353827  energy(sigma->0) =     -702.56353827
  in kB      -4.12701    -4.15358    -4.34364    -0.03362     0.08177     0.20568
  external pressure =       -4.21 kB  Pullay stress =        0.00 kB
 VOLUME and BASIS-vectors are now :
 -----------------------------------------------------------------------------
  energy-cutoff  :      600.00
  volume of cell :      772.20
      direct lattice vectors                 reciprocal lattice vectors
     7.418429355 -0.015404803  0.030737784     0.134831362  0.058433610  0.021576822
    -3.620342612  8.358403183 -0.012789174     0.000119516  0.119739529  0.031164981
    -0.588811825 -3.242788779 12.461434840    -0.000332457 -0.000021246  0.080226343
  length of vectors
     7.418509029  9.108784110 12.889908328     0.148524551  0.123728837  0.080227035

VASP's OUTCAR for polymorph F2, relaxed in r2SCAN+D3(BJ)
  FREE ENERGIE OF THE ION-ELECTRON SYSTEM (eV)
  ---------------------------------------------------
  free  energy   TOTEN  =      -726.91760520 eV
  energy  without entropy=     -726.91760520  energy(sigma->0) =     -726.91760520
 Edisp (eV)   -5.16340
  in kB      -2.77268    -3.19600    -2.79629    -0.00000    -0.00000    -0.05006
  external pressure =       -2.92 kB  Pullay stress =        0.00 kB
 VOLUME and BASIS-vectors are now :
 -----------------------------------------------------------------------------
  energy-cutoff  :      600.00
  volume of cell :      762.32
      direct lattice vectors                 reciprocal lattice vectors
     2.379934736 -0.000000000 -7.487030478    -0.000104018  0.000000000 -0.133597367
     0.000000000 -8.098487339 -0.000000000    -0.039769329 -0.123479850 -0.012641648
   -12.575615280  4.049243669  0.009791281    -0.079538657  0.000000000 -0.025283297
  length of vectors
     7.856189581  8.098487339 13.211456007     0.133597407  0.130340646  0.083460428

VASP's OUTCAR for polymorph F2, relaxed in r2SCAN+D4
  FREE ENERGIE OF THE ION-ELECTRON SYSTEM (eV)
  ---------------------------------------------------
  free  energy   TOTEN  =      -726.07438927 eV
  energy  without entropy=     -726.07438927  energy(sigma->0) =     -726.07438927
  Edisp (eV):   -4.30892
  in kB      -3.36501    -3.68199    -3.37394    -0.00000    -0.00000    -0.03786
  external pressure =       -3.47 kB  Pullay stress =        0.00 kB
 VOLUME and BASIS-vectors are now :
 -----------------------------------------------------------------------------
  energy-cutoff  :      600.00
  volume of cell :      764.30
      direct lattice vectors                 reciprocal lattice vectors
     2.381835703 -0.000000000 -7.493527801    -0.000113636  0.000000000 -0.133484613
     0.000000000 -8.108075244 -0.000000000    -0.039747581 -0.123333833 -0.012633863
   -12.582786723  4.054037622  0.010711742    -0.079495161  0.000000000 -0.025267727
  length of vectors
     7.862957473  8.108075244 13.219752550     0.133484662  0.130194927  0.083414260

VASP's OUTCAR for polymorph F2, relaxed in r2SCAN+rVV10
  FREE ENERGIE OF THE ION-ELECTRON SYSTEM (eV)
  ---------------------------------------------------
  free  energy   TOTEN  =      -701.86714419 eV
  energy  without entropy=     -701.86714419  energy(sigma->0) =     -701.86714419
  in kB      -2.91242    -3.36974    -3.35447     0.00000     0.00000    -0.04593
  external pressure =       -3.21 kB  Pullay stress =        0.00 kB
 VOLUME and BASIS-vectors are now :
 -----------------------------------------------------------------------------
  energy-cutoff  :      600.00
  volume of cell :      759.36
      direct lattice vectors                 reciprocal lattice vectors
     2.378504551  0.000000000 -7.468527121     0.000102406 -0.000000000 -0.133862596
    -0.000000000 -8.087610810  0.000000000    -0.039771998 -0.123645910 -0.012666203
   -12.568597094  4.043805405 -0.009615119    -0.079543995 -0.000000000 -0.025332405
  length of vectors
     7.838123580  8.087610810 13.203109010     0.133862635  0.130501171  0.083480404

VASP's OUTCAR for polymorph F3, relaxed in r2SCAN+D3(BJ)
  FREE ENERGIE OF THE ION-ELECTRON SYSTEM (eV)
  ---------------------------------------------------
  free  energy   TOTEN  =      -726.88451986 eV
  energy  without entropy=     -726.88451986  energy(sigma->0) =     -726.88451986
 Edisp (eV)   -4.95374
  in kB      -5.41517    -5.23727    -5.20071     0.07026    -0.05102    -0.00674
  external pressure =       -5.28 kB  Pullay stress =        0.00 kB
 VOLUME and BASIS-vectors are now :
 -----------------------------------------------------------------------------
  energy-cutoff  :      600.00
  volume of cell :      796.93
      direct lattice vectors                 reciprocal lattice vectors
     7.527632498  0.002487305 -0.002841307     0.132832689  0.058350743  0.021398332
    -3.744263547  8.526431148 -0.007617325    -0.000034716  0.117276668  0.010689477
    -1.502843003 -1.132165074 12.416358160     0.000030376  0.000085301  0.080550368
  length of vectors
     7.527633445  9.312335671 12.558116292     0.146653404  0.117762826  0.080550419

VASP's OUTCAR for polymorph F3, relaxed in r2SCAN+D4
  FREE ENERGIE OF THE ION-ELECTRON SYSTEM (eV)
  ---------------------------------------------------
  free  energy   TOTEN  =      -726.09109955 eV
  energy  without entropy=     -726.09109955  energy(sigma->0) =     -726.09109955
  Edisp (eV):   -4.14757
  in kB      -2.06313    -1.90003    -1.86542     0.06718    -0.03812    -0.01688
  external pressure =       -1.94 kB  Pullay stress =        0.00 kB
 VOLUME and BASIS-vectors are now :
 -----------------------------------------------------------------------------
  energy-cutoff  :      600.00
  volume of cell :      799.44
      direct lattice vectors                 reciprocal lattice vectors
     7.532783068  0.003829697 -0.005383506     0.132738742  0.058269021  0.021418071
    -3.745309718  8.534583816 -0.007196881    -0.000051926  0.117156553  0.010685662
    -1.508245144 -1.134817596 12.434699602     0.000057438  0.000093034  0.080435575
  length of vectors
     7.532785965  9.320220899 12.577136741     0.146538685  0.117642867  0.080435649

VASP's OUTCAR for polymorph F3, relaxed in r2SCAN+rVV10
  FREE ENERGIE OF THE ION-ELECTRON SYSTEM (eV)
  ---------------------------------------------------
  free  energy   TOTEN  =      -701.70432293 eV
  energy  without entropy=     -701.70432293  energy(sigma->0) =     -701.70432293
  in kB      -4.19834    -3.89743    -3.87811     0.24389    -0.23252     0.35874
  external pressure =       -3.99 kB  Pullay stress =        0.00 kB
 VOLUME and BASIS-vectors are now :
 -----------------------------------------------------------------------------
  energy-cutoff  :      600.00
  volume of cell :      791.53
      direct lattice vectors                 reciprocal lattice vectors
     7.524138974 -0.032894997  0.015380129     0.133114668  0.057939440  0.021628797
    -3.708143484  8.522909187 -0.009445512     0.000492319  0.117556754  0.010581811
    -1.527254345 -1.106510209 12.363634348    -0.000165216  0.000017735  0.080863545
  length of vectors
     7.524226600  9.294643529 12.506651229     0.146779762  0.118033078  0.080863715

VASP's OUTCAR for ZnF2, relaxed in r2SCAN+D3(BJ)
  FREE ENERGIE OF THE ION-ELECTRON SYSTEM (eV)
  ---------------------------------------------------
  free  energy   TOTEN  =       -46.11560501 eV
  energy  without entropy=      -46.11560501  energy(sigma->0) =      -46.11560501
 Edisp (eV)   -0.39239
  in kB      -4.45493    -4.45493    -4.63403     0.00000     0.00000     0.00000
  external pressure =       -4.51 kB  Pullay stress =        0.00 kB
 VOLUME and BASIS-vectors are now :
 -----------------------------------------------------------------------------
  energy-cutoff  :      600.00
  volume of cell :       68.88
      direct lattice vectors                 reciprocal lattice vectors
     0.000000000  0.000000000  3.126171863     0.000000000  0.000000000  0.319880046
     4.693929224  0.000000000  0.000000000     0.213041133  0.000000000  0.000000000
     0.000000000  4.693929224  0.000000000     0.000000000  0.213041133  0.000000000
  length of vectors
     3.126171863  4.693929224  4.693929224     0.319880046  0.213041133  0.213041133

VASP's OUTCAR for ZnF2, relaxed in r2SCAN+D4
  FREE ENERGIE OF THE ION-ELECTRON SYSTEM (eV)
  ---------------------------------------------------
  free  energy   TOTEN  =       -46.06823507 eV
  energy  without entropy=      -46.06823507  energy(sigma->0) =      -46.06823507
  Edisp (eV):   -0.34455
  in kB      -4.31922    -4.31922    -4.58171     0.00000     0.00000     0.00000
  external pressure =       -4.41 kB  Pullay stress =        0.00 kB
 VOLUME and BASIS-vectors are now :
 -----------------------------------------------------------------------------
  energy-cutoff  :      600.00
  volume of cell :       68.96
      direct lattice vectors                 reciprocal lattice vectors
     0.000000000  0.000000000  3.127099330     0.000000000  0.000000000  0.319785173
     4.696098870  0.000000000  0.000000000     0.212942706  0.000000000  0.000000000
     0.000000000  4.696098870  0.000000000     0.000000000  0.212942706  0.000000000
  length of vectors
     3.127099330  4.696098870  4.696098870     0.319785173  0.212942706  0.212942706

VASP's OUTCAR for ZnF2, relaxed in r2SCAN+rVV10
  FREE ENERGIE OF THE ION-ELECTRON SYSTEM (eV)
  ---------------------------------------------------
  free  energy   TOTEN  =       -43.88324284 eV
  energy  without entropy=      -43.88324284  energy(sigma->0) =      -43.88324284
  in kB      -2.87554    -2.87554    -2.41454     0.00000     0.00000     0.00000
  external pressure =       -2.72 kB  Pullay stress =        0.00 kB
 VOLUME and BASIS-vectors are now :
 -----------------------------------------------------------------------------
  energy-cutoff  :      600.00
  volume of cell :       68.65
      direct lattice vectors                 reciprocal lattice vectors
     0.000000000  0.000000000  3.125233471     0.000000000  0.000000000  0.319976094
     4.686717267  0.000000000  0.000000000     0.213368962  0.000000000  0.000000000
     0.000000000  4.686717267  0.000000000     0.000000000  0.213368962  0.000000000
  length of vectors
     3.125233471  4.686717267  4.686717267     0.319976094  0.213368962  0.213368962

VASP's OUTCAR for KZnF3, relaxed in r2SCAN+D3(BJ)
  FREE ENERGIE OF THE ION-ELECTRON SYSTEM (eV)
  ---------------------------------------------------
  free  energy   TOTEN  =       -41.21696352 eV
  energy  without entropy=      -41.21696352  energy(sigma->0) =      -41.21696352
 Edisp (eV)   -0.37416
  in kB      -2.12243    -2.12243    -2.12243     0.00000    -0.00000     0.00000
  external pressure =       -2.12 kB  Pullay stress =        0.00 kB
 VOLUME and BASIS-vectors are now :
 -----------------------------------------------------------------------------
  energy-cutoff  :      600.00
  volume of cell :       65.66
      direct lattice vectors                 reciprocal lattice vectors
     4.034239121 -0.000000000  0.000000000     0.247878217  0.000000000  0.000000000
     0.000000000  4.034239121  0.000000000     0.000000000  0.247878217 -0.000000000
     0.000000000  0.000000000  4.034239121    -0.000000000  0.000000000  0.247878217
  length of vectors
     4.034239121  4.034239121  4.034239121     0.247878217  0.247878217  0.247878217

VASP's OUTCAR for KZnF3, relaxed in r2SCAN+D4
  FREE ENERGIE OF THE ION-ELECTRON SYSTEM (eV)
  ---------------------------------------------------
  free  energy   TOTEN  =       -41.06672906 eV
  energy  without entropy=      -41.06672906  energy(sigma->0) =      -41.06672906
  Edisp (eV):   -0.22267
  in kB      -1.81635    -1.81635    -1.81635     0.00000     0.00000     0.00000
  external pressure =       -1.82 kB  Pullay stress =        0.00 kB
 VOLUME and BASIS-vectors are now :
 -----------------------------------------------------------------------------
  energy-cutoff  :      600.00
  volume of cell :       65.95
      direct lattice vectors                 reciprocal lattice vectors
     4.040123543 -0.000000000  0.000000000     0.247517183  0.000000000  0.000000000
     0.000000000  4.040123543  0.000000000     0.000000000  0.247517183 -0.000000000
     0.000000000  0.000000000  4.040123543    -0.000000000  0.000000000  0.247517183
  length of vectors
     4.040123543  4.040123543  4.040123543     0.247517183  0.247517183  0.247517183

VASP's OUTCAR for KZnF3, relaxed in r2SCAN+rVV10
  FREE ENERGIE OF THE ION-ELECTRON SYSTEM (eV)
  ---------------------------------------------------
  free  energy   TOTEN  =       -39.42582217 eV
  energy  without entropy=      -39.42582217  energy(sigma->0) =      -39.42582217
  in kB      -2.45221    -2.45221    -2.45221     0.00000     0.00000     0.00000
  external pressure =       -2.45 kB  Pullay stress =        0.00 kB
 VOLUME and BASIS-vectors are now :
 -----------------------------------------------------------------------------
  energy-cutoff  :      600.00
  volume of cell :       65.49
      direct lattice vectors                 reciprocal lattice vectors
     4.030896546 -0.000000000  0.000000000     0.248083767  0.000000000  0.000000000
     0.000000000  4.030896546  0.000000000     0.000000000  0.248083767 -0.000000000
     0.000000000  0.000000000  4.030896546    -0.000000000  0.000000000  0.248083767
  length of vectors
     4.030896546  4.030896546  4.030896546     0.248083767  0.248083767  0.248083767

VASP's OUTCAR for TlAg2F5, relaxed in r2SCAN+D3(BJ)
  FREE ENERGIE OF THE ION-ELECTRON SYSTEM (eV)
  ---------------------------------------------------
  free  energy   TOTEN  =      -483.11822903 eV
  energy  without entropy=     -483.11822903  energy(sigma->0) =     -483.11822903
 Edisp (eV)   -2.86236
  in kB      -5.88544    -5.86675    -6.13862     0.00000    -0.00000     0.00000
  external pressure =       -5.96 kB  Pullay stress =        0.00 kB
 VOLUME and BASIS-vectors are now :
 -----------------------------------------------------------------------------
  energy-cutoff  :      600.00
  volume of cell :      432.93
      direct lattice vectors                 reciprocal lattice vectors
     0.000000000  0.000000000 -6.156825990    -0.000000000 -0.000000000 -0.162421352
     0.000000000 -7.088436271  0.000000000    -0.000000000 -0.141074838 -0.000000000
    -9.919857180  0.000000000  0.000000000    -0.100807903 -0.000000000 -0.000000000
  length of vectors
     6.156825990  7.088436271  9.919857180     0.162421352  0.141074838  0.100807903

VASP's OUTCAR for TlAg2F5, relaxed in r2SCAN+D4
  FREE ENERGIE OF THE ION-ELECTRON SYSTEM (eV)
  ---------------------------------------------------
  free  energy   TOTEN  =      -482.80222444 eV
  energy  without entropy=     -482.80222444  energy(sigma->0) =     -482.80222444
  Edisp (eV):   -2.53649
  in kB      -5.84324    -5.84486    -6.09352     0.00000     0.00000     0.00000
  external pressure =       -5.93 kB  Pullay stress =        0.00 kB
 VOLUME and BASIS-vectors are now :
 -----------------------------------------------------------------------------
  energy-cutoff  :      600.00
  volume of cell :      434.50
      direct lattice vectors                 reciprocal lattice vectors
     0.000000000  0.000000000 -6.166644513    -0.000000000 -0.000000000 -0.162162745
     0.000000000 -7.090217445  0.000000000    -0.000000000 -0.141039398 -0.000000000
    -9.937560802  0.000000000  0.000000000    -0.100628315 -0.000000000 -0.000000000
  length of vectors
     6.166644513  7.090217445  9.937560802     0.162162745  0.141039398  0.100628315

VASP's OUTCAR for TlAg2F5, relaxed in r2SCAN+rVV10
  FREE ENERGIE OF THE ION-ELECTRON SYSTEM (eV)
  ---------------------------------------------------
  free  energy   TOTEN  =      -469.18225352 eV
  energy  without entropy=     -469.18225352  energy(sigma->0) =     -469.18225352
  in kB      -5.96755    -6.31016    -6.01163     0.00000    -0.00000     0.00000
  external pressure =       -6.10 kB  Pullay stress =        0.00 kB
 VOLUME and BASIS-vectors are now :
 -----------------------------------------------------------------------------
  energy-cutoff  :      600.00
  volume of cell :      429.19
      direct lattice vectors                 reciprocal lattice vectors
     0.000000000  0.000000000 -6.129552744    -0.000000000 -0.000000000 -0.163144040
     0.000000000 -7.096692470  0.000000000    -0.000000000 -0.140910714 -0.000000000
    -9.866563480  0.000000000  0.000000000    -0.101352411 -0.000000000 -0.000000000
  length of vectors
     6.129552744  7.096692470  9.866563480     0.163144040  0.140910714  0.101352411

VASP's OUTCAR for ZnAgF3, relaxed in r2SCAN+D3(BJ)
  FREE ENERGIE OF THE ION-ELECTRON SYSTEM (eV)
  ---------------------------------------------------
  free  energy   TOTEN  =       -96.11059778 eV
  energy  without entropy=      -96.11059778  energy(sigma->0) =      -96.11059778
 Edisp (eV)   -0.88161
  in kB      -5.16416    -5.12481    -5.14612    -0.00000    -0.00000    -0.00000
  external pressure =       -5.15 kB  Pullay stress =        0.00 kB
 VOLUME and BASIS-vectors are now :
 -----------------------------------------------------------------------------
  energy-cutoff  :      600.00
  volume of cell :      122.86
      direct lattice vectors                 reciprocal lattice vectors
    -2.792099975  3.900919089  2.819923477    -0.000000000  0.128174922  0.177309776
     2.792099975 -3.900919089  2.819923477     0.179076682 -0.000000000  0.177309776
     2.792099975  3.900919089 -2.819923477     0.179076682  0.128174922 -0.000000000
  length of vectors
     5.564616826  5.564616826  5.564616826     0.218786579  0.252006378  0.220220954

VASP's OUTCAR for ZnAgF3, relaxed in r2SCAN+D4
  FREE ENERGIE OF THE ION-ELECTRON SYSTEM (eV)
  ---------------------------------------------------
  free  energy   TOTEN  =       -95.98769369 eV
  energy  without entropy=      -95.98769369  energy(sigma->0) =      -95.98769369
  Edisp (eV):   -0.75697
  in kB      -4.99243    -4.92066    -4.97778     0.00000    -0.00000     0.00000
  external pressure =       -4.96 kB  Pullay stress =        0.00 kB
 VOLUME and BASIS-vectors are now :
 -----------------------------------------------------------------------------
  energy-cutoff  :      600.00
  volume of cell :      123.13
      direct lattice vectors                 reciprocal lattice vectors
    -2.794865361  3.904470712  2.820854619    -0.000000000  0.128058330  0.177251247
     2.794865361 -3.904470712  2.820854619     0.178899494 -0.000000000  0.177251247
     2.794865361  3.904470712 -2.820854619     0.178899494  0.128058330  0.000000000
  length of vectors
     5.568966216  5.568966216  5.568966216     0.218670850  0.251839302  0.220009011

VASP's OUTCAR for ZnAgF3, relaxed in r2SCAN+rVV10
  FREE ENERGIE OF THE ION-ELECTRON SYSTEM (eV)
  ---------------------------------------------------
  free  energy   TOTEN  =       -91.83463074 eV
  energy  without entropy=      -91.83463074  energy(sigma->0) =      -91.83463074
  in kB      -5.22352    -5.79844    -5.17603     0.00000    -0.00000     0.00000
  external pressure =       -5.40 kB  Pullay stress =        0.00 kB
 VOLUME and BASIS-vectors are now :
 -----------------------------------------------------------------------------
  energy-cutoff  :      600.00
  volume of cell :      122.45
      direct lattice vectors                 reciprocal lattice vectors
    -2.786325531  3.896594441  2.819484994    -0.000000000  0.128317177  0.177337351
     2.786325531 -3.896594441  2.819484994     0.179447805 -0.000000000  0.177337351
     2.786325531  3.896594441 -2.819484994     0.179447805  0.128317177 -0.000000000
  length of vectors
     5.558466861  5.558466861  5.558466861     0.218892289  0.252289617  0.220605559

VASP's OUTCAR for AgAu3, relaxed in r2SCAN+D3(BJ)
  FREE ENERGIE OF THE ION-ELECTRON SYSTEM (eV)
  ---------------------------------------------------
  free  energy   TOTEN  =      -170.38366624 eV
  energy  without entropy=     -170.37793519  energy(sigma->0) =     -170.38080072
 Edisp (eV)   -1.21959
  in kB      -1.26870    -1.26870    -1.26870     0.00000     0.00000     0.00000
  external pressure =       -1.27 kB  Pullay stress =        0.00 kB
 VOLUME and BASIS-vectors are now :
 -----------------------------------------------------------------------------
  energy-cutoff  :      600.00
  volume of cell :       68.40
      direct lattice vectors                 reciprocal lattice vectors
     4.089567900  0.000000000  0.000000000     0.244524611  0.000000000  0.000000000
     0.000000000  4.089567900  0.000000000     0.000000000  0.244524611  0.000000000
     0.000000000  0.000000000  4.089567900     0.000000000  0.000000000  0.244524611
  length of vectors
     4.089567900  4.089567900  4.089567900     0.244524611  0.244524611  0.244524611

VASP's OUTCAR for AgAu3, relaxed in r2SCAN+D4
  FREE ENERGIE OF THE ION-ELECTRON SYSTEM (eV)
  ---------------------------------------------------
  free  energy   TOTEN  =      -170.06260801 eV
  energy  without entropy=     -170.05680559  energy(sigma->0) =     -170.05970680
  Edisp (eV):   -0.89049
  in kB      -1.41471    -1.41471    -1.41471    -0.00000     0.00000     0.00000
  external pressure =       -1.41 kB  Pullay stress =        0.00 kB
 VOLUME and BASIS-vectors are now :
 -----------------------------------------------------------------------------
  energy-cutoff  :      600.00
  volume of cell :       68.89
      direct lattice vectors                 reciprocal lattice vectors
     4.099372681  0.000000000  0.000000000     0.243939763  0.000000000  0.000000000
     0.000000000  4.099372681  0.000000000     0.000000000  0.243939763  0.000000000
     0.000000000  0.000000000  4.099372681     0.000000000  0.000000000  0.243939763
  length of vectors
     4.099372681  4.099372681  4.099372681     0.243939763  0.243939763  0.243939763

VASP's OUTCAR for AgAu3, relaxed in r2SCAN+rVV10
  FREE ENERGIE OF THE ION-ELECTRON SYSTEM (eV)
  ---------------------------------------------------
  free  energy   TOTEN  =      -167.28102827 eV
  energy  without entropy=     -167.27526680  energy(sigma->0) =     -167.27814753
  in kB      -1.04448    -1.04448    -1.04448     0.00000    -0.00000     0.00000
  external pressure =       -1.04 kB  Pullay stress =        0.00 kB
 VOLUME and BASIS-vectors are now :
 -----------------------------------------------------------------------------
  energy-cutoff  :      600.00
  volume of cell :       68.64
      direct lattice vectors                 reciprocal lattice vectors
     4.094352993 -0.000000000  0.000000000     0.244238834  0.000000000  0.000000000
     0.000000000  4.094352993  0.000000000     0.000000000  0.244238834 -0.000000000
     0.000000000  0.000000000  4.094352993    -0.000000000  0.000000000  0.244238834
  length of vectors
     4.094352993  4.094352993  4.094352993     0.244238834  0.244238834  0.244238834

VASP's OUTCAR for Au, relaxed in r2SCAN+D3(BJ)
  FREE ENERGIE OF THE ION-ELECTRON SYSTEM (eV)
  ---------------------------------------------------
  free  energy   TOTEN  =       -50.19988964 eV
  energy  without entropy=      -50.19871625  energy(sigma->0) =      -50.19930295
 Edisp (eV)   -0.31225
  in kB      -0.00349    -0.00349    -0.00349     0.00000    -0.00000     0.00000
  external pressure =       -0.00 kB  Pullay stress =        0.00 kB
 VOLUME and BASIS-vectors are now :
 -----------------------------------------------------------------------------
  energy-cutoff  :      600.00
  volume of cell :       17.21
      direct lattice vectors                 reciprocal lattice vectors
     0.000000000  2.049154657  2.049154657    -0.244003057  0.244003057  0.244003057
     2.049154657  0.000000000  2.049154657     0.244003057 -0.244003057  0.244003057
     2.049154657  2.049154657  0.000000000     0.244003057  0.244003057 -0.244003057
  length of vectors
     2.897942308  2.897942308  2.897942308     0.422625691  0.422625691  0.422625691

VASP's OUTCAR for Au, relaxed in r2SCAN+D4
  FREE ENERGIE OF THE ION-ELECTRON SYSTEM (eV)
  ---------------------------------------------------
  free  energy   TOTEN  =       -50.11565613 eV
  energy  without entropy=      -50.11439969  energy(sigma->0) =      -50.11502791
  Edisp (eV):   -0.22613
  in kB       0.04073     0.04073     0.04073     0.00000     0.00000     0.00000
  external pressure =        0.04 kB  Pullay stress =        0.00 kB
 VOLUME and BASIS-vectors are now :
 -----------------------------------------------------------------------------
  energy-cutoff  :      600.00
  volume of cell :       17.33
      direct lattice vectors                 reciprocal lattice vectors
    -0.000000000  2.053960761  2.053960761    -0.243432109  0.243432109  0.243432109
     2.053960761  0.000000000  2.053960761     0.243432109 -0.243432109  0.243432109
     2.053960761  2.053960761  0.000000000     0.243432109  0.243432109 -0.243432109
  length of vectors
     2.904739165  2.904739165  2.904739165     0.421636781  0.421636781  0.421636781

VASP's OUTCAR for Au, relaxed in r2SCAN+rVV10
  FREE ENERGIE OF THE ION-ELECTRON SYSTEM (eV)
  ---------------------------------------------------
  free  energy   TOTEN  =       -49.42732930 eV
  energy  without entropy=      -49.42616340  energy(sigma->0) =      -49.42674635
  in kB      -0.28720    -0.28720    -0.28720    -0.00000    -0.00000     0.00000
  external pressure =       -0.29 kB  Pullay stress =        0.00 kB
 VOLUME and BASIS-vectors are now :
 -----------------------------------------------------------------------------
  energy-cutoff  :      600.00
  volume of cell :       17.27
      direct lattice vectors                 reciprocal lattice vectors
    -0.000000000  2.051378543  2.051378543    -0.243738535  0.243738535  0.243738535
     2.051378543 -0.000000000  2.051378543     0.243738535 -0.243738535  0.243738535
     2.051378543  2.051378543  0.000000000     0.243738535  0.243738535 -0.243738535
  length of vectors
     2.901087357  2.901087357  2.901087357     0.422167526  0.422167526  0.422167526

VASP's OUTCAR for TlF2, relaxed in r2SCAN+D3(BJ)
  FREE ENERGIE OF THE ION-ELECTRON SYSTEM (eV)
  ---------------------------------------------------
  free  energy   TOTEN  =      -262.10403726 eV
  energy  without entropy=     -262.10403726  energy(sigma->0) =     -262.10403726
 Edisp (eV)   -0.74289
  in kB      -1.96417    -2.34463    -1.96693     0.00000     0.00000    -0.07020
  external pressure =       -2.09 kB  Pullay stress =        0.00 kB
 VOLUME and BASIS-vectors are now :
 -----------------------------------------------------------------------------
  energy-cutoff  :      600.00
  volume of cell :      208.51
      direct lattice vectors                 reciprocal lattice vectors
     0.000000000  5.458086087 -0.000000000     0.074022733  0.183214406  0.025321292
    -1.934630491 -0.000000000  5.655581667    -0.000164618  0.000000000  0.176760161
     6.752530497 -2.729043044  0.006288675     0.148045466  0.000000000  0.050642585
  length of vectors
     5.458086087  5.977323743  7.283157529     0.199218602  0.176760238  0.156467669

VASP's OUTCAR for TlF2, relaxed in r2SCAN+D4
  FREE ENERGIE OF THE ION-ELECTRON SYSTEM (eV)
  ---------------------------------------------------
  free  energy   TOTEN  =      -262.15166387 eV
  energy  without entropy=     -262.15166387  energy(sigma->0) =     -262.15166387
  Edisp (eV):   -0.80590
  in kB      -2.06347    -3.28134    -2.41614    -0.00000     0.00000     0.13801
  external pressure =       -2.59 kB  Pullay stress =        0.00 kB
 VOLUME and BASIS-vectors are now :
 -----------------------------------------------------------------------------
  energy-cutoff  :      600.00
  volume of cell :      215.62
      direct lattice vectors                 reciprocal lattice vectors
     0.000000000  5.574553597 -0.000000000     0.073301323  0.179386561  0.025615762
    -1.981639779 -0.000000000  5.670603090     0.000606439  0.000000000  0.176560011
     6.829356598 -2.787276798 -0.023457100     0.146602645  0.000000000  0.051231523
  length of vectors
     5.574553597  6.006882354  7.376284548     0.195470687  0.176561052  0.155296505

VASP's OUTCAR for TlF2, relaxed in r2SCAN+rVV10
  FREE ENERGIE OF THE ION-ELECTRON SYSTEM (eV)
  ---------------------------------------------------
  free  energy   TOTEN  =      -257.26718621 eV
  energy  without entropy=     -257.26718621  energy(sigma->0) =     -257.26718621
  in kB      -2.11747    -1.79042    -2.16117    -0.00000    -0.00000    -0.13927
  external pressure =       -2.02 kB  Pullay stress =        0.00 kB
 VOLUME and BASIS-vectors are now :
 -----------------------------------------------------------------------------
  energy-cutoff  :      600.00
  volume of cell :      204.08
      direct lattice vectors                 reciprocal lattice vectors
     0.000000000  5.385511918  0.000000000     0.074464251  0.185683370  0.025212198
    -1.910774447  0.000000000  5.643474132     0.000649515 -0.000000000  0.177415729
     6.722964763 -2.692755959 -0.024612615     0.148928503 -0.000000000  0.050424397
  length of vectors
     5.385511918  5.958175834  7.242223114     0.201640505  0.177416918  0.157233326

VASP's OUTCAR for KTlF4, relaxed in r2SCAN+D3(BJ)
  FREE ENERGIE OF THE ION-ELECTRON SYSTEM (eV)
  ---------------------------------------------------
  free  energy   TOTEN  =      -354.71814492 eV
  energy  without entropy=     -354.71814492  energy(sigma->0) =     -354.71814492
 Edisp (eV)   -1.41888
  in kB      -3.11380    -3.04704    -3.07058     0.00000     0.00000     0.03311
  external pressure =       -3.08 kB  Pullay stress =        0.00 kB
 VOLUME and BASIS-vectors are now :
 -----------------------------------------------------------------------------
  energy-cutoff  :      600.00
  volume of cell :      393.63
      direct lattice vectors                 reciprocal lattice vectors
    -5.967394394 -0.000000000 -0.009141246    -0.167567643 -0.000000000 -0.006321838
     0.304126890  0.000000000 -8.061236189     0.000190018  0.000000000 -0.124043284
     0.000000000 -8.182373699  0.000000000     0.000000000 -0.122213924  0.000000000
  length of vectors
     5.967401395  8.066971058  8.182373699     0.167686852  0.124043430  0.122213924

VASP's OUTCAR for KTlF4, relaxed in r2SCAN+D4
  FREE ENERGIE OF THE ION-ELECTRON SYSTEM (eV)
  ---------------------------------------------------
  free  energy   TOTEN  =      -354.29220130 eV
  energy  without entropy=     -354.29220130  energy(sigma->0) =     -354.29220130
  Edisp (eV):   -0.98947
  in kB      -2.43338    -2.42815    -2.47755     0.00000     0.00000     0.01577
  external pressure =       -2.45 kB  Pullay stress =        0.00 kB
 VOLUME and BASIS-vectors are now :
 -----------------------------------------------------------------------------
  energy-cutoff  :      600.00
  volume of cell :      394.86
      direct lattice vectors                 reciprocal lattice vectors
    -5.981052261 -0.000000000 -0.011051577    -0.167183083 -0.000000000 -0.006265274
     0.302275834  0.000000000 -8.065952735     0.000229066  0.000000000 -0.123969330
     0.000000000 -8.184367107  0.000000000     0.000000000 -0.122184158  0.000000000
  length of vectors
     5.981062472  8.071614721  8.184367107     0.167300439  0.123969542  0.122184158

VASP's OUTCAR for KTlF4, relaxed in r2SCAN+rVV10
  FREE ENERGIE OF THE ION-ELECTRON SYSTEM (eV)
  ---------------------------------------------------
  free  energy   TOTEN  =      -346.06878781 eV
  energy  without entropy=     -346.06878781  energy(sigma->0) =     -346.06878781
  in kB      -3.51004    -2.21049    -2.36492     0.00000     0.00000     0.09965
  external pressure =       -2.70 kB  Pullay stress =        0.00 kB
 VOLUME and BASIS-vectors are now :
 -----------------------------------------------------------------------------
  energy-cutoff  :      600.00
  volume of cell :      388.67
      direct lattice vectors                 reciprocal lattice vectors
    -5.950843169  0.000000000  0.019440804    -0.168063215  0.000000000 -0.006061192
     0.289363709 -0.000000000 -8.023405131    -0.000407219  0.000000000 -0.124650048
     0.000000000 -8.141408316 -0.000000000     0.000000000 -0.122828872  0.000000000
  length of vectors
     5.950874925  8.028621379  8.141408316     0.168172478  0.124650713  0.122828872
